# A search for the first reaction for F1-1: Cs5K5Rb6Tl5Au6Cl18F9

Its self-consistent runs, the preliminary ones and those for corrections included. Energies and band edges depend on the cutoff and k-points, and different programs and functionals share no zero
| Program | Functional | Cutoff (eV) | Cell | Å³/atom | k-points | Energy (eV) | Pressure (GPa) | Largest force (eV/Å) |
| --- | --- | --- | --- | --- | --- | --- | --- | --- |
| VASP | r2scan+rvv10 (spin) | 500 | Cs1Cl1 | 35.569 | 10 | −36.63192 |  | 0.0000 |
| VASP | r2scan+rvv10 | 600 | Cs1Cl1 | 34.076 | 8 | −36.64031 | 0.041 | 0.0000 |
| VASP | r2scan+rvv10 | 600 | Cs1Cl1 | 34.076 | 20 | −36.64027 | 0.075 | 0.0000 |
| VASP | r2scan+rvv10 (spin) | 500 | K1Cl1 | 31.008 | 8 | −18.44474 |  | 0.0000 |
| VASP | r2scan+rvv10 | 600 | K1Cl1 | 30.236 | 8 | −18.45050 | 0.006 | 0.0000 |
| VASP | r2scan+rvv10 | 600 | K1Cl1 | 30.236 | 20 | −18.45070 | 0.048 | 0.0000 |
| VASP | r2scan+rvv10 (spin) | 500 | Rb1Cl1 | 30.487 | 10 | −26.13066 |  | 0.0000 |
| VASP | r2scan+rvv10 | 600 | Rb1Cl1 | 29.433 | 8 | −26.13738 | 0.025 | 0.0000 |
| VASP | r2scan+rvv10 | 600 | Rb1Cl1 | 29.433 | 28 | −26.13756 | 0.069 | 0.0000 |
| VASP | r2scan+rvv10 (spin) | 500 | Tl1Cl1 | 28.254 | 10 | −60.75254 |  | 0.0000 |
| VASP | r2scan+rvv10 | 600 | Tl1Cl1 | 27.256 | 8 | −60.76780 | 0.035 | 0.0000 |
| VASP | r2scan+rvv10 | 600 | Tl1Cl1 | 27.256 | 28 | −60.76050 | 0.161 | 0.0000 |
| VASP | r2scan+rvv10 (spin) | 500 | Cs24Tl8Cl48 | 35.585 | 3 | −1473.75377 |  | 0.1040 |
| VASP | r2scan+rvv10 | 600 | Cs24Tl8Cl48 | 33.835 | 2 | −1474.17824 | 0.015 | 0.0036 |
| VASP | r2scan+rvv10 | 600 | Cs24Tl8Cl48 | 33.835 | 5 | −1474.23600 | 0.048 | 0.0089 |
| VASP | r2scan+rvv10 (spin) | 500 | K8Tl4F20 | 15.714 | 6 | −416.19627 |  | 0.0569 |
| VASP | r2scan+rvv10 | 600 | K8Tl4F20 | 15.334 | 5 | −416.13934 | 0.049 | 0.0068 |
| VASP | r2scan+rvv10 | 600 | K8Tl4F20 | 15.334 | 16 | −416.14066 | 0.013 | 0.0072 |
| VASP | r2scan+rvv10 (spin) | 500 | Rb1Cl1 | 36.084 | 8 | −26.12473 |  | 0.0000 |
| VASP | r2scan+rvv10 | 600 | Rb1Cl1 | 35.163 | 8 | −26.12952 | 0.007 | 0.0000 |
| VASP | r2scan+rvv10 | 600 | Rb1Cl1 | 35.163 | 20 | −26.12961 | 0.046 | 0.0000 |
| VASP | r2scan+rvv10 (spin) | 500 | Si10O16 | 19.037 | 7 | −242.55733 |  | 0.3786 |
| VASP | r2scan+rvv10 | 600 | Si10O16 | 17.420 | 6 | −242.94648 | 0.138 | 0.3566 |
| VASP | r2scan+rvv10 | 600 | Si10O16 | 17.165 | 7 | −242.96255 | 0.028 | 0.0282 |
| VASP | r2scan+rvv10 | 600 | Si10O16 | 17.165 | 26 | −242.96272 | 0.029 | 0.0276 |
| VASP | r2scan+rvv10 (spin) | 500 | Si12O26 | 24.976 | 4 | −353.94019 |  | 2.5350 |
| VASP | r2scan+rvv10 (spin) | 600 | Si12O26 | 21.097 | 4 | −354.52072 | 0.017 | 0.0418 |
| VASP | r2scan+rvv10 (spin) | 600 | Si12O26 | 21.015 | 4 | −354.51946 | 0.009 | 0.0137 |
| VASP | r2scan+rvv10 | 500 | Si12O26 | 21.015 | 4 | −350.93738 |  | 1.8028 |
| VASP | r2scan+rvv10 (spin) | 500 | Si12O26 | 21.015 | 4 | −354.55480 |  | 0.0164 |
| VASP | r2scan+rvv10 (spin) | 500 | Si12O26 | 21.015 | 4 | −354.55013 |  | 0.0226 |
| VASP | r2scan+rvv10 (spin) | 500 | Si12O26 | 21.015 | 4 | −354.55091 |  | 0.0188 |
| VASP | r2scan+rvv10 (spin) | 500 | Si12O26 | 21.015 | 4 | −354.55217 |  | 0.0165 |
| VASP | r2scan+rvv10 (spin) | 600 | Si12O26 | 21.015 | 13 | −354.52014 | 0.000 | 0.0135 |
| VASP | r2scan+rvv10 (spin) | 500 | Si12O26 | 24.976 | 7 | −353.94160 |  | 2.5230 |
| VASP | r2scan+rvv10 (spin) | 500 | Si12O26 | 24.976 | 7 | −353.94156 |  | 2.5224 |
| VASP | r2scan+rvv10 (spin) | 500 | Si12O26 | 24.976 | 7 | −353.94225 |  | 2.5099 |
| VASP | r2scan+rvv10 (spin) | 500 | Si12O26 | 24.976 | 7 | −353.94170 |  | 2.5090 |
| VASP | r2scan+rvv10 (spin) | 600 | Si12O26 | 21.124 | 4 | −354.51624 | −0.047 | 0.0230 |
| VASP | r2scan+rvv10 (spin) | 600 | Si12O26 | 20.966 | 4 | −354.51546 | 0.047 | 0.0184 |
| VASP | r2scan+rvv10 (spin) | 500 | Si3O6 | 12.652 | 13 | −88.07432 |  | 0.0494 |
| VASP | r2scan+rvv10 | 600 | Si3O6 | 12.206 | 7 | −88.09408 | −0.076 | 0.0245 |
| VASP | r2scan+rvv10 | 600 | Si3O6 | 12.206 | 27 | −88.09413 | −0.070 | 0.0245 |
| VASP | r2scan+rvv10 (spin) | 500 | Si3O6 | 12.651 | 13 | −88.07486 |  | 0.0478 |
| VASP | r2scan+rvv10 | 600 | Si3O6 | 12.202 | 7 | −88.09402 | −0.085 | 0.0251 |
| VASP | r2scan+rvv10 | 600 | Si3O6 | 12.202 | 27 | −88.09407 | −0.088 | 0.0248 |
| VASP | r2scan+rvv10 (spin) | 500 | Si6O12 | 12.727 | 9 | −176.09849 |  | 0.1143 |
| VASP | r2scan+rvv10 | 600 | Si6O12 | 12.127 | 9 | −176.16786 | 0.059 | 0.0090 |
| VASP | r2scan+rvv10 | 600 | Si6O12 | 12.127 | 35 | −176.16774 | 0.035 | 0.0101 |
| VASP | r2scan+rvv10 (spin) | 500 | Tl16O24 | 14.914 | 3 | −1013.53063 |  | 0.0730 |
| VASP | r2scan+rvv10 | 600 | Tl16O24 | 14.783 | 4 | −1013.46541 | 0.061 | 0.0037 |
| VASP | r2scan+rvv10 | 600 | Tl16O24 | 14.783 | 11 | −1013.44477 | 0.025 | 0.0058 |
| VASP | r2scan+rvv10 (spin) | 500 | K4Si2F12 | 13.793 | 8 | −145.88964 |  | 0.0927 |
| VASP | r2scan+rvv10 | 600 | K4Si2F12 | 13.277 | 6 | −145.90133 | 0.106 | 0.0074 |
| VASP | r2scan+rvv10 | 600 | K4Si2F12 | 13.277 | 21 | −145.90154 | 0.095 | 0.0060 |
| VASP | r2scan+rvv10 (spin) | 500 | Rb4Si14O30 | 13.477 | 4 | −500.00588 |  | 0.0765 |
| VASP | r2scan+rvv10 | 600 | Rb4Si14O30 | 13.113 | 4 | −500.10814 | −0.010 | 0.0097 |
| VASP | r2scan+rvv10 | 600 | Rb4Si14O30 | 13.113 | 16 | −500.10846 | −0.006 | 0.0097 |
| VASP | r2scan+rvv10 (spin) | 500 | Cs8Tl4Cl20 | 33.071 | 3 | −590.20829 |  | 0.0332 |
| VASP | r2scan+rvv10 | 600 | Cs8Tl4Cl20 | 31.989 | 3 | −590.30486 | 0.027 | 0.0058 |
| VASP | r2scan+rvv10 | 600 | Cs8Tl4Cl20 | 31.989 | 10 | −590.30925 | 0.069 | 0.0064 |
| VASP | r2scan+rvv10 (spin) | 500 | K1Rb5Cl6 | 35.331 | 8 | −149.03335 |  | 0.0088 |
| VASP | r2scan+rvv10 | 600 | K1Rb5Cl6 | 34.331 | 4 | −149.06590 | 0.011 | 0.0009 |
| VASP | r2scan+rvv10 | 600 | K1Rb5Cl6 | 34.331 | 22 | −149.06649 | 0.047 | 0.0018 |
| VASP | r2scan+rvv10 (spin) | 500 | K5Tl1Cl6 | 31.575 | 8 | −152.89512 |  | 0.0205 |
| VASP | r2scan+rvv10 | 600 | K5Tl1Cl6 | 30.562 | 5 | −152.94110 | 0.045 | 0.0065 |
| VASP | r2scan+rvv10 | 600 | K5Tl1Cl6 | 30.562 | 24 | −152.94004 | 0.064 | 0.0047 |
| VASP | r2scan+rvv10 (spin) | 500 | Rb2Si1F6 | 16.494 | 4 | −88.33527 |  | 0.0562 |
| VASP | r2scan+rvv10 | 600 | Rb2Si1F6 | 15.925 | 4 | −88.33568 | 0.050 | 0.0036 |
| VASP | r2scan+rvv10 | 600 | Rb2Si1F6 | 15.925 | 10 | −88.33586 | −0.005 | 0.0039 |
| VASP | r2scan+rvv10 (spin) | 500 | Tl2Si2O7 | 12.813 | 14 | −185.26966 |  | 0.1185 |
| VASP | r2scan+rvv10 | 600 | Tl2Si2O7 | 12.706 | 10 | −185.27924 | 0.017 | 0.0262 |
| VASP | r2scan+rvv10 | 600 | Tl2Si2O7 | 12.706 | 52 | −185.28362 | 0.047 | 0.0239 |
| VASP | r2scan+rvv10 (spin) | 500 | Cs11Tl6Cl29 | 33.209 | 4 | −848.37214 |  | 0.2057 |
| VASP | r2scan+rvv10 | 600 | Cs11Tl6Cl29 | 31.398 | 4 | −848.72001 | −0.039 | 0.0138 |
| VASP | r2scan+rvv10 | 600 | Cs11Tl6Cl29 | 31.398 | 9 | −848.72420 | 0.015 | 0.0146 |
| VASP | r2scan+rvv10 (spin) | 500 | K1Rb3Cl4 | 34.998 | 8 | −96.78106 |  | 0.0166 |
| VASP | r2scan+rvv10 | 600 | K1Rb3Cl4 | 33.928 | 6 | −96.80374 | 0.006 | 0.0010 |
| VASP | r2scan+rvv10 | 600 | K1Rb3Cl4 | 33.928 | 21 | −96.80528 | 0.055 | 0.0028 |
| VASP | r2scan+rvv10 (spin) | 500 | K4Tl1Cl5 | 31.644 | 6 | −134.46075 |  | 0.0063 |
| VASP | r2scan+rvv10 | 600 | K4Tl1Cl5 | 30.612 | 6 | −134.49790 | 0.024 | 0.0012 |
| VASP | r2scan+rvv10 | 600 | K4Tl1Cl5 | 30.612 | 15 | −134.49198 | 0.077 | 0.0022 |
| VASP | r2scan+rvv10 (spin) | 500 | K8Tl4Si16O42 | 15.042 | 4 | −839.47195 |  | 0.1728 |
| VASP | r2scan+rvv10 | 600 | K8Tl4Si16O42 | 14.543 | 3 | −839.66173 | 0.025 | 0.0086 |
| VASP | r2scan+rvv10 | 600 | K8Tl4Si16O42 | 14.543 | 11 | −839.66701 | 0.009 | 0.0089 |
